# A search for the full decomposition for F1-3: K4TlSb6AuO18

Its self-consistent runs, the preliminary ones and those for corrections included. Energies and band edges depend on the cutoff and k-points, and different programs and functionals share no zero
| Program | Functional | Cutoff (eV) | Cell | Å³/atom | k-points | Energy (eV) | Pressure (GPa) | Largest force (eV/Å) |
| --- | --- | --- | --- | --- | --- | --- | --- | --- |
| VASP | r2scan+rvv10 (spin) | 500 | K2Sb10O26 | 13.187 | 7 | −481.03727 |  | 0.1068 |
| VASP | r2scan+rvv10 | 600 | K2Sb10O26 | 13.043 | 5 | −481.06707 | 0.139 | 0.0294 |
| VASP | r2scan+rvv10 | 600 | K2Sb10O26 | 13.043 | 22 | −481.07712 | 0.081 | 0.0222 |
| VASP | r2scan+rvv10 (spin) | 500 | K12Sb12O36 | 14.912 | 4 | −719.39823 |  | 0.0498 |
| VASP | r2scan+rvv10 | 600 | K12Sb12O36 | 14.719 | 2 | −719.47299 | 0.038 | 0.0077 |
| VASP | r2scan+rvv10 | 600 | K12Sb12O36 | 14.719 | 6 | −719.48760 | −0.102 | 0.0049 |
| VASP | r2scan+rvv10 (spin) | 500 | Tl4Sb4O16 | 12.644 | 8 | −435.24542 |  | 0.0971 |
| VASP | r2scan+rvv10 | 600 | Tl4Sb4O16 | 12.521 | 8 | −435.26666 | 0.024 | 0.0085 |
| VASP | r2scan+rvv10 | 600 | Tl4Sb4O16 | 12.521 | 25 | −435.28038 | 0.050 | 0.0083 |
| VASP | r2scan+rvv10 (spin) | 500 | Tl2Sb2O6 | 18.069 | 8 | −204.62091 |  | 0.0563 |
| VASP | r2scan+rvv10 | 600 | Tl2Sb2O6 | 17.314 | 5 | −204.64826 | 0.075 | 0.0045 |
| VASP | r2scan+rvv10 | 600 | Tl2Sb2O6 | 17.314 | 35 | −204.64889 | 0.050 | 0.0059 |
| VASP | r2scan+rvv10 (spin) | 500 | K8Sb8 | 38.078 | 5 | −276.92060 |  | 0.0588 |
| VASP | r2scan+rvv10 | 600 | K8Sb8 | 37.451 | 5 | −276.96866 | 0.009 | 0.0163 |
| VASP | r2scan+rvv10 | 600 | K8Sb8 | 37.451 | 14 | −276.98609 | 0.181 | 0.0159 |
| VASP | r2scan+rvv10 (spin) | 500 | K2Sb4 | 36.048 | 11 | −119.89164 |  | 0.1035 |
| VASP | r2scan+rvv10 | 600 | K2Sb4 | 35.207 | 11 | −119.92413 | 0.000 | 0.0102 |
| VASP | r2scan+rvv10 | 600 | K2Sb4 | 35.207 | 36 | −119.96730 | −0.028 | 0.0440 |
| VASP | r2scan+rvv10 (spin) | 500 | Tl6Sb2 | 32.352 | 9 | −366.47746 |  | 0.0318 |
| VASP | r2scan+rvv10 | 600 | Tl6Sb2 | 30.356 | 9 | −366.65391 | 0.041 | 0.0143 |
| VASP | r2scan+rvv10 | 600 | Tl6Sb2 | 30.356 | 40 | −366.58803 | 0.015 | 0.0113 |
| VASP | r2scan+rvv10 (spin) | 500 | K4Sb4Au4 | 32.235 | 7 | −336.99658 |  | 0.2793 |
| VASP | r2scan+rvv10 | 600 | K4Sb4Au4 | 31.226 | 7 | −337.11517 | −0.004 | 0.0121 |
| VASP | r2scan+rvv10 | 600 | K4Sb4Au4 | 31.226 | 19 | −337.24135 | −0.072 | 0.0595 |
| VASP | r2scan+rvv10 | 600 | K4Sb4Au4 | 31.226 | 16 | −337.24278 | −0.069 | 0.0563 |
| VASP | r2scan+rvv10 (spin) | 500 | Au2K2Sb4 | 31.891 | 10 | −219.27830 |  | 0.1464 |
| VASP | r2scan+rvv10 | 600 | Au2K2Sb4 | 30.406 | 10 | −219.35300 | −0.010 | 0.0053 |
| VASP | r2scan+rvv10 | 600 | Au2K2Sb4 | 30.406 | 44 | −219.35740 | −0.041 | 0.0708 |
| VASP | r2scan+rvv10 | 600 | Au2K2Sb4 | 30.406 | 32 | −219.35720 | −0.041 | 0.0699 |
| VASP | r2scan+rvv10 (spin) | 500 | K3Tl4Sb4 | 34.853 | 6 | −339.52449 |  | 0.3323 |
| VASP | r2scan+rvv10 (spin) | 600 | K3Tl4Sb4 | 33.848 | 8 | −339.71813 | 0.035 | 0.0251 |
| VASP | r2scan+rvv10 (spin) | 600 | K3Tl4Sb4 | 33.869 | 8 | −339.71871 | 0.017 | 0.0046 |
| VASP | r2scan+rvv10 | 600 | K3Tl4Sb4 | 33.848 | 30 | −339.66425 | 0.187 | 0.0572 |
| VASP | r2scan+rvv10 (spin) | 500 | Sb2Au1Tl1 | 28.675 | 18 | −153.05118 |  | 0.2570 |
| VASP | r2scan+rvv10 | 600 | Sb2Au1Tl1 | 27.334 | 24 | −153.07896 | 0.012 | 0.0103 |
| VASP | r2scan+rvv10 | 600 | Sb2Au1Tl1 | 27.334 | 266 | −153.04043 | 0.099 | 0.0563 |
| VASP | r2scan+rvv10 | 600 | Sb2Au1Tl1 | 27.623 | 266 | −153.05189 | −0.077 | 0.0122 |
| VASP | r2scan+rvv10 (spin) | 500 | K3Sb4Au2 | 33.583 | 8 | −228.26828 |  | 0.2506 |
| VASP | r2scan+rvv10 | 600 | K3Sb4Au2 | 32.685 | 12 | −228.35483 | 0.067 | 0.0075 |
| VASP | r2scan+rvv10 | 600 | K3Sb4Au2 | 32.685 | 50 | −228.31986 | −0.005 | 0.1238 |
